# A shear to the peak of the stress for F1-1: AcV9Sn2

Its self-consistent runs, the preliminary ones and those for corrections included. Energies and band edges depend on the cutoff and k-points, and different programs and functionals share no zero
| Program | Functional | Cutoff (eV) | Cell | Å³/atom | k-points | Energy (eV) | Pressure (GPa) | Largest force (eV/Å) |
| --- | --- | --- | --- | --- | --- | --- | --- | --- |
| Our DFT code | r2scan+rvv10 (spin) | 500 | Ac2V18Sn4 | 18.056 | 6 | −108723.34274 | −0.247 | 0.1240 |
| Our DFT code | r2scan+rvv10 (spin) | 500 | Ac2V18Sn4 | 18.022 | 19 | −108723.33252 | 0.007 | 0.0015 |
| Our DFT code | r2scan+rvv10 (spin) | 500 | Ac2V18Sn4 | 18.022 | 32 | −108723.33419 | 0.001 | 0.0077 |
| Our DFT code | r2scan+rvv10 (spin) | 500 | Ac2V18Sn4 | 18.022 | 59 | −108723.32024 | 0.011 | 0.0015 |
| Our DFT code | r2scan+rvv10 (spin) | 500 | Ac2V18Sn4 | 18.203 | 59 | −108723.30311 | −1.062 | 0.0005 |
| Our DFT code | r2scan+rvv10 (spin) | 500 | Ac2V18Sn4 | 18.203 | 59 | −108723.29470 | −1.061 | 0.0006 |
| Our DFT code | r2scan+rvv10 (spin) | 500 | Ac2V18Sn4 | 18.203 | 59 | −108723.29909 | −1.002 | 0.0003 |
| Our DFT code | r2scan+rvv10 (spin) | 500 | Ac2V18Sn4 | 18.024 | 59 | −108723.32087 | −0.000 | 0.0011 |
| Our DFT code | r2scan+rvv10 (spin) | 500 | Ac2V18Sn4 | 18.029 | 59 | −108723.12041 | 0.105 | 0.0006 |
| Our DFT code | r2scan+rvv10 (spin) | 500 | Ac2V18Sn4 | 18.050 | 59 | −108723.12025 | −0.007 | 0.0019 |
| Our DFT code | r2scan+rvv10 (spin) | 500 | Ac2V18Sn4 | 18.084 | 59 | −108722.49608 | 0.232 | 0.0024 |
| Our DFT code | r2scan+rvv10 (spin) | 500 | Ac2V18Sn4 | 18.126 | 59 | −108722.49690 | −0.009 | 0.0056 |
| Our DFT code | r2scan+rvv10 (spin) | 500 | Ac2V18Sn4 | 18.200 | 59 | −108721.52484 | 0.127 | 0.0056 |
| Our DFT code | r2scan+rvv10 (spin) | 500 | Ac2V18Sn4 | 18.225 | 59 | −108721.52065 | −0.006 | 0.0079 |
| Our DFT code | r2scan+rvv10 (spin) | 500 | Ac2V18Sn4 | 18.321 | 59 | −108720.74579 | −0.648 | 0.0014 |
| Our DFT code | r2scan+rvv10 (spin) | 500 | Ac2V18Sn4 | 18.244 | 59 | −108721.09168 | −0.365 | 0.0080 |
| Our DFT code | r2scan+rvv10 (spin) | 500 | Ac2V18Sn4 | 18.129 | 59 | −108721.23081 | 1.014 | 0.0084 |
| Our DFT code | r2scan+rvv10 (spin) | 500 | Ac2V18Sn4 | 18.172 | 59 | −108721.25591 | 0.958 | 0.0033 |
| Our DFT code | r2scan+rvv10 (spin) | 500 | Ac2V18Sn4 | 18.274 | 59 | −108721.30537 | 0.442 | 0.0047 |
| Our DFT code | r2scan+rvv10 (spin) | 500 | Ac2V18Sn4 | 18.327 | 59 | −108721.30780 | 0.150 | 0.0077 |
| Our DFT code | r2scan+rvv10 (spin) | 500 | Ac2V18Sn4 | 18.357 | 59 | −108721.30770 | 0.005 | 0.0023 |
| Our DFT code | r2scan+rvv10 (spin) | 500 | Ac2V18Sn4 | 18.358 | 59 | −108721.30777 | 0.001 | 0.0030 |
| Our DFT code | r2scan+rvv10 (spin) | 500 | Ac2V18Sn4 | 18.176 | 59 | −108722.04339 | 0.006 | 0.0021 |
| Our DFT code | r2scan+rvv10 (spin) | 500 | Ac2V18Sn4 | 18.273 | 59 | −108720.96548 | −0.124 | 0.0057 |
| Our DFT code | r2scan+rvv10 (spin) | 500 | Ac2V18Sn4 | 18.259 | 59 | −108720.96416 | −0.204 | 0.0101 |
| Our DFT code | r2scan+rvv10 (spin) | 500 | Ac2V18Sn4 | 18.117 | 59 | −108721.01631 | −0.064 | 0.0068 |
| Our DFT code | r2scan+rvv10 (spin) | 500 | Ac2V18Sn4 | 17.774 | 59 | −108720.68010 | 1.727 | 0.0109 |
| Our DFT code | r2scan+rvv10 (spin) | 500 | Ac2V18Sn4 | 18.067 | 59 | −108721.05149 | 0.214 | 0.0081 |
| Our DFT code | r2scan+rvv10 (spin) | 500 | Ac2V18Sn4 | 18.078 | 59 | −108721.08190 | 0.159 | 0.0088 |
| Our DFT code | r2scan+rvv10 (spin) | 500 | Ac2V18Sn4 | 18.097 | 59 | −108721.19328 | 0.349 | 0.0066 |
| Our DFT code | r2scan+rvv10 (spin) | 500 | Ac2V18Sn4 | 18.169 | 59 | −108721.22848 | 0.463 | 0.0046 |
| Our DFT code | r2scan+rvv10 (spin) | 500 | Ac2V18Sn4 | 18.390 | 59 | −108721.16923 | −0.309 | 0.0026 |
| Our DFT code | r2scan+rvv10 (spin) | 500 | Ac2V18Sn4 | 18.267 | 59 | −108721.24288 | 0.222 | 0.0049 |
| Our DFT code | r2scan+rvv10 (spin) | 500 | Ac2V18Sn4 | 18.307 | 59 | −108721.24638 | 0.041 | 0.0121 |
| Our DFT code | r2scan+rvv10 (spin) | 500 | Ac2V18Sn4 | 18.316 | 59 | −108721.24675 | −0.013 | 0.0118 |
| Our DFT code | r2scan+rvv10 (spin) | 500 | Ac2V18Sn4 | 18.315 | 59 | −108721.24682 | −0.003 | 0.0124 |
| Our DFT code | r2scan+rvv10 (spin) | 500 | Ac2V18Sn4 | 18.200 | 59 | −108721.78724 | −0.002 | 0.0047 |
| Our DFT code | r2scan+rvv10 (spin) | 500 | Ac2V18Sn4 | 18.249 | 59 | −108721.24560 | −0.020 | 0.0077 |
| Our DFT code | r2scan+rvv10 (spin) | 500 | Ac2V18Sn4 | 18.248 | 59 | −108721.24392 | −0.023 | 0.0067 |
| Our DFT code | r2scan+rvv10 (spin) | 500 | Ac2V18Sn4 | 18.244 | 59 | −108721.23950 | −0.007 | 0.0118 |
